# A search for the voltage window for S143: Cs7K6Rb7Tl7N9

Its self-consistent runs, the preliminary ones and those for corrections included. Energies and band edges depend on the cutoff and k-points, and different programs and functionals share no zero
| Program | Functional | Cutoff (eV) | Cell | Å³/atom | k-points | Energy (eV) | Pressure (GPa) | Largest force (eV/Å) |
| --- | --- | --- | --- | --- | --- | --- | --- | --- |
| VASP | r2scan+rvv10 (spin) | 500 | Cs1N2 | 24.504 | 17 | −45.07152 |  | 0.1983 |
| VASP | r2scan+rvv10 (spin) | 600 | Cs1N2 | 24.120 | 30 | −45.09608 | −0.010 | 0.0131 |
| VASP | r2scan+rvv10 (spin) | 600 | Cs1N2 | 24.117 | 30 | −45.09607 | −0.009 | 0.0129 |
| VASP | r2scan+rvv10 | 600 | Cs1N2 | 24.120 | 250 | −45.09243 | −0.037 | 0.0123 |
| VASP | r2scan+rvv10 (spin) | 500 | Cs12Tl12 | 48.691 | 5 | −951.09213 |  | 0.2250 |
| VASP | r2scan+rvv10 | 600 | Cs12Tl12 | 46.493 | 5 | −951.25205 | 0.006 | 0.0216 |
| VASP | r2scan+rvv10 | 600 | Cs12Tl12 | 46.493 | 8 | −951.22345 | −0.009 | 0.0246 |
| VASP | r2scan+rvv10 (spin) | 500 | K12Tl12 | 39.830 | 5 | −733.11582 |  | 0.0984 |
| VASP | r2scan+rvv10 | 600 | K12Tl12 | 38.493 | 5 | −733.22272 | 0.036 | 0.0086 |
| VASP | r2scan+rvv10 | 600 | K12Tl12 | 38.493 | 10 | −733.19667 | 0.027 | 0.0251 |
| VASP | r2scan+rvv10 (spin) | 500 | Rb12Tl12 | 44.359 | 5 | −825.49081 |  | 0.1629 |
| VASP | r2scan+rvv10 | 600 | Rb12Tl12 | 42.585 | 5 | −825.61455 | 0.021 | 0.0068 |
| VASP | r2scan+rvv10 | 600 | Rb12Tl12 | 42.585 | 8 | −825.56567 | 0.011 | 0.0192 |
| VASP | r2scan+rvv10 (spin) | 500 | Cs2K2N8 | 22.506 | 5 | −143.77656 |  | 0.4040 |
| VASP | r2scan+rvv10 (spin) | 600 | Cs2K2N8 | 21.880 | 8 | −143.85185 | −0.027 | 0.0079 |
| VASP | r2scan+rvv10 | 500 | Cs2K2N8 | 21.880 | 18 | −143.64476 |  | 0.2357 |
| VASP | r2scan+rvv10 (spin) | 500 | Cs2K2N8 | 21.880 | 18 | −143.81057 |  | 0.1076 |
| VASP | r2scan+rvv10 (spin) | 600 | Cs2K2N8 | 21.880 | 27 | −143.84713 | 0.009 | 0.0414 |
| VASP | r2scan+rvv10 (spin) | 500 | Cs16Tl22 | 46.984 | 2 | −1585.56615 |  | 0.1531 |
| VASP | r2scan+rvv10 | 600 | Cs16Tl22 | 45.741 | 2 | −1585.71653 | −0.010 | 0.0097 |
| VASP | r2scan+rvv10 | 600 | Cs16Tl22 | 45.741 | 4 | −1585.57056 | −0.012 | 0.0427 |
| VASP | r2scan+rvv10 | 600 | Cs16Tl22 | 45.741 | 8 | −1585.54618 | −0.015 | 0.0536 |
| VASP | r2scan+rvv10 (spin) | 500 | K1Rb1N4 | 20.228 | 18 | −61.42690 |  | 0.1767 |
| VASP | r2scan+rvv10 | 600 | K1Rb1N4 | 18.591 | 21 | −61.47591 | −0.015 | 0.0168 |
| VASP | r2scan+rvv10 | 600 | K1Rb1N4 | 18.817 | 24 | −61.47746 | 0.015 | 0.0169 |
| VASP | r2scan+rvv10 | 600 | K1Rb1N4 | 18.817 | 101 | −61.47025 | −0.013 | 0.0310 |
